# Inelastic neutron scattering: Ra2HoIn2I13, polymorph S6

The nominal charges in Ra2HoIn2I13 are Ra +2, Ho +3, In +3 and I -1.

Inelastic neutron scattering of polymorph S6: peaks of a powder's coherent one-phonon spectrum at 20 K, from PET-MAD's phonons, averaged over Q from 2 to 10 1/Å
A peak is a bin, 0.34 meV wide, that stands over three combined standard errors above the dip between it and any higher one. The search starts after the first bin that lies wholly above 0.1 THz, and at most the ten highest are listed.
| Energy (meV) | THz | S (fm² per meV and atom) | Standard error of S over ten batches of directions |
| --- | --- | --- | --- |
| 1.5 | 0.37 | 0.8994 | ±0.0184 |
| 10.4 | 2.52 | 0.0836 | ±0.0013 |
| 11.1 | 2.69 | 0.0640 | ±0.0008 |
| 12.2 | 2.94 | 0.0462 | ±0.0007 |
| 14.5 | 3.52 | 0.0564 | ±0.0014 |
| 15.6 | 3.77 | 0.0455 | ±0.0012 |
| 16.3 | 3.93 | 0.0694 | ±0.0008 |
| 20.4 | 4.92 | 0.0220 | ±0.0003 |
| 21.7 | 5.26 | 0.0206 | ±0.0003 |
| 24.8 | 6.00 | 0.0170 | ±0.0004 |

Limits and warnings
The bars cover the sampling alone. Incoherent scattering, absorption, scattering by several phonons and the modes' widths are left out, as is which Q and E an instrument can reach.
For these phonons DFT's structure of S6 was relaxed afresh in PET-MAD, which changed it by 4.9% in volume and up to 0.90 Å in an atom's place. The phonons are those of the result, which can differ from the search's structure too.
In S6 56% of the rms force at 600 K isn't harmonic, so its values at that temperature and above are rough.
For Ra in S6 47% of the rms force isn't harmonic at 300 K, so that element's motion is rough from there.
No separate long-range electric term is added to the phonons, so the splitting of longitudinal from transverse optical modes is missing at Γ and rough near it.
Neutrons are strongly absorbed by natural In, and that absorption is left out.

Potential
The potential here is PET-MAD (pet-mad-s v1.6.0), an open one that learned r²SCAN and covers these elements. It has no spin–orbit coupling, and no bar covers that. Ra is given a mass of 226.03, and the heat and damage of radioactive decay are left out.

Wall time and hardware
The phonons, the pair distributions and the neutron spectra together, in PET-MAD, for S6 (54 atoms in the cell): 268 s on 60 CPU cores, of which the potential used 32.
